# Searches of neighbouring compositions: Cs2KZn6H12Au3N6O30

DFT here is VASP in r²SCAN+rVV10. “The potential” is a learned interatomic potential.

ZnAu2O4, as DFT relaxed it:
C2/c; a 6.073, b 10.657, c 6.090, α 90.0, β 119.5, γ 90.0
Zn 4e 0.500 0.308 0.750
Au 4e 0.000 0.131 0.750
Au 4e 0.500 0.000 0.750
O 8f 0.253 0.142 0.630
O 8f 0.738 0.366 0.622
Zn has 6 O at 2.05–2.19 Å; Au has 4 O at 1.99–2.00 Å.

The relaxation of ZnAu2O4 on the coarser k-mesh, printed by the script:
step   energy/eV  volume/Å³  force/(eV/Å)  pressure/GPa  cycles
   1  -269.64426     169.92        0.3263         2.618       8
   2  -269.67594    171.495        0.0131         0.044      13

VASP's OSZICAR for ZnAu2O4, on the final 5×5×5 k-mesh:
       N       E                     dE             d eps       ncg     rms          rms(c)
DAV:   1    -0.269683329979E+03   -0.26968E+03   -0.33470E+00 12368   0.199E+01    0.979E+00
DAV:   2    -0.269677803767E+03    0.55262E-02   -0.17622E-01 13712   0.842E+00    0.566E+00
DAV:   3    -0.269678386584E+03   -0.58282E-03   -0.28196E-02 14064   0.459E+00    0.131E+00
DAV:   4    -0.269678565855E+03   -0.17927E-03   -0.46673E-03 12800   0.162E+00    0.204E-01
DAV:   5    -0.269678519042E+03    0.46814E-04   -0.14772E-03 14288   0.454E-01    0.917E-02
DAV:   6    -0.269678554016E+03   -0.34975E-04   -0.39371E-04  9184   0.318E-01    0.101E-01
DAV:   7    -0.269678574843E+03   -0.20827E-04   -0.79553E-05  8872   0.450E-01    0.367E-02
DAV:   8    -0.269678573684E+03    0.11589E-05   -0.31022E-05  8304   0.894E-02
   1 F= -.26967857E+03 E0= -.26967857E+03  d E =-.109340E-23

H3AuO3, as DFT relaxed it:
P212121; a 3.761, b 5.515, c 12.391, α 90.0, β 90.0, γ 90.0
H 4a 0.992 0.805 0.748
H 4a 0.112 0.288 0.352
H 4a 0.304 0.685 0.686
Au 4a 0.761 0.508 0.500
O 4a 0.956 0.226 0.413
O 4a 0.648 0.836 0.249
O 4a 0.560 0.773 0.586
H has 1 O at 0.98–1.02 Å; Au has 4 O at 1.96–2.03 Å.

The relaxation of H3AuO3 on the coarser k-mesh, printed by the script:
step   energy/eV  volume/Å³  force/(eV/Å)  pressure/GPa  cycles
   1  -328.36382    261.692        0.3032         1.582       8
   2  -328.36746    256.488        0.3223         2.484      10
   3  -328.42561    257.318        0.0897         0.406      10
   4  -328.42672    258.035        0.0758        -0.458      10
   5  -328.43143    256.845        0.0531         -0.15       9
   6  -328.43144    256.705         0.058        -0.016       9
   7  -328.43255    256.996        0.0065        -0.045      10

VASP's OSZICAR for H3AuO3, on the final 6×4×2 k-mesh:
       N       E                     dE             d eps       ncg     rms          rms(c)
DAV:   1    -0.328426948455E+03   -0.32843E+03   -0.35985E+00  8992   0.183E+01    0.925E+00
DAV:   2    -0.328431393946E+03   -0.44455E-02   -0.16846E-01 10328   0.385E+00    0.509E+00
DAV:   3    -0.328436000275E+03   -0.46063E-02   -0.19783E-02 10360   0.200E+00    0.151E+00
DAV:   4    -0.328432393925E+03    0.36064E-02   -0.43110E-03 10032   0.116E+00    0.115E-01
DAV:   5    -0.328432548320E+03   -0.15439E-03   -0.17268E-03 10128   0.331E-01    0.838E-02
DAV:   6    -0.328432539403E+03    0.89165E-05   -0.10905E-04  9232   0.133E-01    0.482E-02
DAV:   7    -0.328432544471E+03   -0.50682E-05   -0.30137E-05  5856   0.750E-02
   1 F= -.32843254E+03 E0= -.32843254E+03  d E =-.585029E-64

ZnH8Au2O8, as DFT relaxed it:
P1; a 6.160, b 6.540, c 9.849, α 109.3, β 107.7, γ 90.0
Zn 0.575 0.675 0.385
Zn 0.075 0.675 0.385
H 0.574 0.706 0.918
H 0.205 0.681 0.150
H 0.586 0.171 0.912
H 0.439 0.916 0.618
H 0.440 0.665 0.618
H 0.204 0.435 0.148
H 0.136 0.947 0.034
H 0.637 0.051 0.034
H 0.086 0.705 0.911
H 0.704 0.677 0.148
H 0.935 0.198 0.031
H 0.940 0.918 0.618
H 0.938 0.666 0.617
H 0.705 0.434 0.150
H 0.435 0.797 0.031
H 0.074 0.177 0.918
Au 0.744 0.346 0.729
Au 0.321 0.170 0.375
Au 0.244 0.347 0.729
Au 0.821 0.170 0.375
O 0.405 0.756 0.549
O 0.162 0.793 0.021
O 0.244 0.592 0.217
O 0.498 0.548 0.736
O 0.496 0.152 0.735
O 0.572 0.366 0.376
O 0.094 0.195 0.027
O 0.570 0.973 0.372
O 0.906 0.758 0.549
O 0.594 0.795 0.026
O 0.744 0.590 0.217
O 0.995 0.547 0.735
O 0.998 0.152 0.736
O 0.071 0.366 0.374
O 0.662 0.193 0.022
O 0.070 0.973 0.373
Zn has 6 O at 1.99–2.13 Å; H has 1 O at 0.99–1.02 Å; Au has 4 O at 2.00–2.02 Å.

The relaxation of ZnH8Au2O8 on the coarser k-mesh, printed by the script:
step   energy/eV  volume/Å³  force/(eV/Å)  pressure/GPa  cycles
   1  -394.93474    356.956        0.4211         1.218       9
   2  -394.92698    352.001        0.4505         2.113      10
   3  -395.00041    353.557        0.0772         0.435      13
   4  -394.97368    358.494        0.1482         -1.26      14
   5  -395.00456    354.427        0.0278        -0.099      11

VASP's OSZICAR for ZnH8Au2O8, on the final 4×4×3 k-mesh:
       N       E                     dE             d eps       ncg     rms          rms(c)
DAV:   1    -0.395075243244E+03   -0.39508E+03   -0.43810E+00 12856   0.219E+01    0.110E+01
DAV:   2    -0.395036040823E+03    0.39202E-01   -0.43674E-01 14384   0.763E+00    0.533E+00
DAV:   3    -0.395041297797E+03   -0.52570E-02   -0.76399E-02 14600   0.366E+00    0.242E+00
DAV:   4    -0.395039141440E+03    0.21564E-02   -0.12064E-02 14296   0.186E+00    0.486E-01
DAV:   5    -0.395038789204E+03    0.35224E-03   -0.37712E-03 14376   0.948E-01    0.179E-01
DAV:   6    -0.395038851924E+03   -0.62720E-04   -0.10993E-03 14768   0.295E-01    0.527E-02
DAV:   7    -0.395038857833E+03   -0.59087E-05   -0.13495E-04 12840   0.152E-01    0.383E-02
DAV:   8    -0.395038847290E+03    0.10543E-04   -0.89289E-06  7040   0.756E-02
   1 F= -.39503885E+03 E0= -.39503885E+03  d E =-.884161E-29

KZn2H4AuN2O10, as DFT relaxed it:
P1; a 6.336, b 6.911, c 10.875, α 96.8, β 91.9, γ 105.8
K 0.165 0.550 0.778
K 0.708 0.122 0.874
Zn 0.283 0.871 0.259
Zn 0.052 0.994 0.562
Zn 0.790 0.882 0.267
Zn 0.547 0.987 0.539
H 0.131 0.147 0.375
H 0.394 0.236 0.654
H 0.950 0.695 0.099
H 0.333 0.040 0.063
H 0.610 0.156 0.356
H 0.858 0.252 0.585
H 0.516 0.726 0.087
H 0.017 0.073 0.127
Au 0.408 0.395 0.165
Au 0.906 0.376 0.174
N 0.148 0.016 0.863
N 0.293 0.575 0.496
N 0.676 0.575 0.878
N 0.796 0.587 0.486
O 0.291 0.940 0.906
O 0.247 0.625 0.395
O 0.412 0.706 0.581
O 0.168 0.201 0.888
O 0.082 0.002 0.379
O 0.988 0.902 0.796
O 0.346 0.090 0.640
O 0.304 0.086 0.147
O 0.223 0.399 0.519
O 0.491 0.706 0.174
O 0.843 0.567 0.941
O 0.738 0.401 0.482
O 0.711 0.674 0.413
O 0.567 0.694 0.916
O 0.571 0.012 0.364
O 0.621 0.463 0.777
O 0.837 0.126 0.621
O 0.863 0.071 0.137
O 0.943 0.691 0.570
O 0.976 0.690 0.188
K has 8 or 9 O at 2.65–3.10 Å; Zn has 4 or 6 O at 1.92–2.35 Å; H has 1 O at 0.96–0.98 Å; Au has 2 O at 2.04–2.08 Å; N has 3 O at 1.23–1.28 Å.

The relaxation of KZn2H4AuN2O10 on the coarser k-mesh, printed by the script:
step   energy/eV  volume/Å³  force/(eV/Å)  pressure/GPa  cycles
   1  -366.00878    462.366        0.3206         0.316      10
   2  -366.01775    453.176        0.3118         0.993      13
   3  -366.04466    454.418        0.1016        -0.068      13
   4  -366.03005    455.928        0.2718        -0.692      12
   5  -366.05154    455.126        0.0911        -0.203      12
   6  -366.04944    454.186        0.1439         -0.15      11
   7  -366.05546     453.96        0.0323        -0.152      11

VASP's OSZICAR for KZn2H4AuN2O10, on the final 4×4×2 k-mesh:
       N       E                     dE             d eps       ncg     rms          rms(c)
DAV:   1    -0.366266408663E+03   -0.36627E+03   -0.69030E+00 10952   0.273E+01    0.383E+00
DAV:   2    -0.366104273405E+03    0.16214E+00   -0.10721E+00 11464   0.219E+01    0.405E+00
DAV:   3    -0.366113226330E+03   -0.89529E-02   -0.12862E-01 13040   0.301E+00    0.318E+00
DAV:   4    -0.366110937374E+03    0.22890E-02   -0.18257E-02 12696   0.332E+00    0.595E-01
DAV:   5    -0.366109388049E+03    0.15493E-02   -0.12804E-02 12736   0.147E+00    0.250E-01
DAV:   6    -0.366109289661E+03    0.98388E-04   -0.24213E-03 12480   0.567E-01    0.208E-01
DAV:   7    -0.366109257517E+03    0.32144E-04   -0.66625E-04 11376   0.385E-01    0.113E-01
DAV:   8    -0.366109011227E+03    0.24629E-03   -0.35903E-04 11840   0.579E-01    0.367E-02
DAV:   9    -0.366109025674E+03   -0.14448E-04   -0.13462E-04 10104   0.910E-02    0.156E-02
DAV:  10    -0.366109017705E+03    0.79699E-05   -0.96820E-06  5896   0.709E-02
   1 F= -.36610902E+03 E0= -.36610902E+03  d E =-.925311E-16

H2O, as DFT relaxed it:
Cmc21; a 4.372, b 7.630, c 7.105, α 90.0, β 90.0, γ 90.0
H 4a 0.500 0.663 0.302
H 4a 0.500 0.539 0.481
H 8b 0.182 0.767 0.517
O 4a 0.500 0.663 0.441
O 4a 0.000 0.831 0.564
H has 1 O at 0.99 Å.

The relaxation of H2O on the coarser k-mesh, printed by the script:
step  energy/eV  volume/Å³  force/(eV/Å)  pressure/GPa  cycles
   1  -63.08097    115.137          0.06         0.472       7
   2   -63.0848    117.455        0.0548          0.08      10
   3  -63.08532    117.942        0.0105        -0.114       9
   4  -63.08541    118.516        0.0128        -0.241       9

VASP's OSZICAR for H2O, on the final 6×6×3 k-mesh:
       N       E                     dE             d eps       ncg     rms          rms(c)
DAV:   1    -0.630840471023E+02   -0.63084E+02   -0.77635E-01  2688   0.952E+00    0.685E-01
DAV:   2    -0.630844323396E+02   -0.38524E-03   -0.19281E-02  3568   0.804E-01    0.375E-01
DAV:   3    -0.630847830672E+02   -0.35073E-03   -0.95577E-04  3184   0.193E-01    0.127E-01
DAV:   4    -0.630849670563E+02   -0.18399E-03   -0.28854E-04  3584   0.969E-02    0.163E-02
DAV:   5    -0.630849896168E+02   -0.22561E-04   -0.18580E-05  3344   0.360E-02    0.429E-03
DAV:   6    -0.630849916172E+02   -0.20003E-05   -0.23607E-06  2928   0.905E-03
   1 F= -.63084992E+02 E0= -.63084992E+02  d E =-.839638E-17

KNO3, as DFT relaxed it:
R3m; a 5.428, b 5.428, c 8.353, α 90.0, β 90.0, γ 120.0
K 3a 0.333 0.667 0.673
N 3a 0.333 0.667 0.100
O 9b 0.467 0.533 0.098
K has 9 O at 2.76–2.84 Å; N has 3 O at 1.25 Å.

The relaxation of KNO3 on the coarser k-mesh, printed by the script:
step  energy/eV  volume/Å³  force/(eV/Å)  pressure/GPa  cycles
   1  -39.94736     75.228        0.1315         -0.52       7
   2  -39.95363     73.726        0.1337        -0.223       8
   3  -39.95886     71.242        0.0224         -0.06      10
   4  -39.95895     71.039         0.001        -0.095       9

VASP's OSZICAR for KNO3, on the final 6×6×6 k-mesh:
       N       E                     dE             d eps       ncg     rms          rms(c)
DAV:   1    -0.399585727637E+02   -0.39959E+02   -0.70693E-01  2048   0.130E+01    0.719E-01
DAV:   2    -0.399587800574E+02   -0.20729E-03   -0.33348E-02  3584   0.204E+00    0.623E-01
DAV:   3    -0.399586856617E+02    0.94396E-04   -0.10601E-03  3024   0.346E-01    0.230E-01
DAV:   4    -0.399587659378E+02   -0.80276E-04   -0.23388E-04  3536   0.158E-01    0.840E-02
DAV:   5    -0.399587804842E+02   -0.14546E-04   -0.29969E-05  2368   0.447E-02    0.133E-02
DAV:   6    -0.399587816601E+02   -0.11759E-05   -0.85925E-07  2464   0.121E-02
   1 F= -.39958782E+02 E0= -.39958782E+02  d E =-.283316E-32

The lowest states of the two searches for HAuO, in the potential:
group  atoms  Å³/atom  meV/atom
P1        24    11.71       0.0
P-1       24    11.62       3.0
P1        48    11.66       5.6
P-1       24    11.57       6.2
P1        48    11.75       7.0
P1        24    11.60       8.4
R-3       18    11.28      52.5
R3m       18    11.31      57.8
P-1       12    11.04      62.7
P1        12    11.09      66.1
P1        24    12.18      66.2
Cm        12    11.75      67.7

The lowest of them:
P1; a 2.955, b 7.342, c 13.240, α 87.3, β 84.9, γ 79.4
H 0.559 0.714 0.535
H 0.398 0.856 0.717
H 0.516 0.057 0.730
H 0.362 0.944 0.291
H 0.861 0.808 0.456
H 0.481 0.145 0.303
H 0.737 0.213 0.563
H 0.407 0.290 0.482
Au 0.822 0.514 0.303
Au 0.620 0.070 0.100
Au 0.261 0.931 0.919
Au 0.292 0.733 0.095
Au 0.917 0.607 0.921
Au 0.590 0.268 0.924
Au 0.060 0.488 0.716
Au 0.964 0.393 0.099
O 0.290 0.978 0.749
O 0.378 0.350 0.349
O 0.588 0.023 0.271
O 0.574 0.762 0.465
O 0.619 0.318 0.761
O 0.505 0.652 0.669
O 0.263 0.685 0.258
O 0.412 0.247 0.552
H has 1 O at 0.97–1.00 Å; Au has 0 to 4 O at 1.98–2.26 Å.
Such a cell may have separated into a metal and a compound, so its energy needn't be one phase's.

The lowest states of the two searches for H3AuO3, in the potential:
group    atoms  Å³/atom  meV/atom
P212121     28     9.35       0.0
C2          14     9.37       0.6
C2          14     9.38       0.6
P21         28     9.38       2.1
Cc          14     9.34       2.9
Cc          14     9.35       2.9
Cc          14     9.34       3.2
Cc          14     9.34       3.2
Pna21       28     9.30       3.6
C2          28     9.40       3.7
C2          14     9.40       3.7
Cc          14     9.38       4.3

The lowest of them:
P212121; a 3.753, b 5.477, c 12.731, α 90.0, β 90.0, γ 90.0
H 4a 0.005 0.816 0.748
H 4a 0.099 0.284 0.356
H 4a 0.310 0.689 0.689
Au 4a 0.761 0.508 0.500
O 4a 0.954 0.225 0.417
O 4a 0.658 0.827 0.249
O 4a 0.563 0.775 0.583
H has 1 O at 0.97–1.00 Å; Au has 4 O at 1.95–2.02 Å.

The lowest states of the two searches for ZnAu2O4, in the potential:
group  atoms  Å³/atom  meV/atom
C2/c      14    12.14       0.0
C2/m      14    12.14       1.3
P1        28    12.18       6.1
C2/m      14    12.23       8.9
C2/m      14    12.21      12.9
C2221     14    12.08      24.2
C2221     14    12.08      24.2
P1        21    12.27      30.8
P-1       28    12.16      31.7
Cmcm      14    14.66      32.6
P1        28    12.12      35.1
Cmcm      14    14.43      35.2

The lowest of them:
C2/c; a 6.038, b 10.652, c 6.069, α 90.0, β 119.5, γ 90.0
Zn 4e 0.500 0.307 0.250
Au 4e 0.000 0.130 0.250
Au 4e 0.500 0.001 0.250
O 8f 0.253 0.141 0.131
O 8f 0.739 0.367 0.121
Zn has 6 O at 2.06–2.19 Å; Au has 4 O at 1.98–1.99 Å.

The lowest states of the two searches for ZnH4Au2O4, in the potential:
group  atoms  Å³/atom  meV/atom
P-1       11     9.74       0.0
P-1       11     9.75       0.0
P1        22     9.77       1.8
P1        22     9.77       1.8
C2        11     9.79       3.2
C2        11     9.79       3.2
P1        22     9.78       3.3
Ama2      22     9.79       5.4
P1        44     9.77       5.6
P1        44     9.77       8.2
P-1       22     9.60       9.5
P-1       44     9.82       9.5

The lowest of them:
P-1; a 3.091, b 5.541, c 6.602, α 78.6, β 78.9, γ 78.4
Zn 1b 0.000 0.000 0.500
H 2i 0.128 0.343 0.664
H 2i 0.416 0.364 0.343
Au 2i 0.670 0.233 0.001
O 2i 0.837 0.295 0.680
O 2i 0.507 0.190 0.323
Zn has 6 O at 2.09–2.13 Å; H has 1 O at 0.97–0.98 Å; Au has 2 O at 2.06 Å.

The lowest states of the two searches for ZnH8Au2O8, in the potential:
group  atoms  Å³/atom  meV/atom
Cc        38     9.39       0.0
I41       38     8.94       0.8
P1        19     8.95       4.9
P1        19     9.21       5.7
P1        38     9.54       7.3
P-1       19     9.91       7.5
P-1       19     9.90       7.5
P1        38     9.54       7.9
P1        19     9.24       8.0
P1        38     9.56       8.1
P1        19     9.25       8.3
I41/a     38     8.93       8.9

The lowest of them:
P1; a 6.110, b 6.559, c 9.941, α 109.2, β 107.4, γ 90.0
Zn 0.578 0.676 0.387
Zn 0.078 0.676 0.387
H 0.577 0.706 0.919
H 0.207 0.680 0.154
H 0.582 0.173 0.912
H 0.439 0.914 0.616
H 0.440 0.667 0.617
H 0.208 0.439 0.152
H 0.131 0.941 0.032
H 0.631 0.055 0.032
H 0.082 0.704 0.912
H 0.708 0.678 0.152
H 0.936 0.200 0.029
H 0.940 0.915 0.617
H 0.938 0.667 0.616
H 0.706 0.438 0.154
H 0.436 0.793 0.029
H 0.077 0.178 0.919
Au 0.743 0.346 0.728
Au 0.322 0.170 0.375
Au 0.243 0.347 0.728
Au 0.822 0.170 0.375
O 0.406 0.757 0.549
O 0.156 0.789 0.020
O 0.247 0.593 0.220
O 0.497 0.546 0.734
O 0.495 0.152 0.733
O 0.572 0.364 0.375
O 0.095 0.197 0.025
O 0.570 0.975 0.373
O 0.906 0.758 0.549
O 0.595 0.792 0.025
O 0.747 0.592 0.220
O 0.995 0.546 0.733
O 0.997 0.152 0.734
O 0.071 0.364 0.374
O 0.656 0.195 0.020
O 0.071 0.975 0.374
Zn has 6 O at 2.01–2.13 Å; H has 1 O at 0.98–1.01 Å; Au has 4 O at 1.99–2.01 Å.

The lowest states of the two searches for ZnH2AuNO5, in the potential:
group  atoms  Å³/atom  meV/atom
P-1       20    11.20       0.0
P-1       20    11.55       1.3
P-1       20    12.05       2.0
P1        30    11.31       2.3
P-1       20    11.35       3.2
P2        20    12.15       3.2
P1        10    11.86       3.5
P1        10    11.86       3.5
P1        30    12.07       5.0
P1        30    11.76       7.1
P1        20    12.18      12.8
P1        20    11.31      17.0

The lowest of them:
P-1; a 4.994, b 6.175, c 8.295, α 101.8, β 106.5, γ 106.2
Zn 2i 0.375 0.786 0.827
H 2i 0.156 0.365 0.634
H 2i 0.618 0.774 0.145
Au 2i 0.130 0.698 0.169
N 2i 0.227 0.232 0.333
O 2i 0.814 0.801 0.828
O 2i 0.011 0.234 0.383
O 2i 0.521 0.151 0.903
O 2i 0.778 0.565 0.238
O 2i 0.472 0.257 0.438
Zn has 5 O at 1.99–2.17 Å; H has 1 O at 0.98 Å; Au has 2 O at 2.01–2.04 Å; N has 3 O at 1.23–1.26 Å.

The lowest states of the two searches for Zn2H4AuNO7, in the potential:
group  atoms  Å³/atom  meV/atom
P1        15    10.44       0.0
P1        30    10.44       0.1
P1        15    10.48       0.4
Pm        15    11.06       3.4
P1        30    10.38       4.6
P1        15    10.30       7.4
P1        15    10.68       8.5
P1        30    10.49       9.8
P1        15    11.19      12.9
P1        15    11.46      14.7
P1        15    11.37      15.8
P1        15    10.79      17.9

The lowest of them:
P1; a 3.158, b 6.723, c 7.759, α 76.5, β 80.9, γ 80.0
Zn 0.938 0.003 0.832
Zn 0.247 0.941 0.245
H 0.616 0.169 0.339
H 0.579 0.933 0.592
H 0.295 0.217 0.986
H 0.174 0.289 0.589
Au 0.701 0.564 0.701
N 0.148 0.567 0.180
O 0.673 0.019 0.362
O 0.980 0.691 0.056
O 0.194 0.379 0.190
O 0.346 0.070 0.990
O 0.538 0.867 0.720
O 0.891 0.275 0.655
O 0.271 0.633 0.302
Zn has 4 or 6 O at 1.94–2.39 Å; H has 1 O at 0.97–0.99 Å; Au has 2 O at 2.03–2.05 Å; N has 3 O at 1.23–1.28 Å.

The lowest states of the two searches for CsZn2H4AuN2O10, in the potential:
group  atoms  Å³/atom  meV/atom
P1        40    13.72       0.0
P1        40    14.26       6.8
P1        40    14.42       8.9
P1        40    12.80       9.1
P1        40    12.92      10.9
P1        40    14.68      10.9
P1        40    12.92      11.4
P1        20    13.60      13.6
P1        60    14.23      14.0
P1        20    15.25      14.6
P1        20    14.39      14.8
P1        60    14.22      15.3

The lowest of them:
P1; a 7.714, b 8.317, c 9.152, α 77.7, β 80.4, γ 74.5
Cs 0.697 0.579 0.191
Cs 0.390 0.471 0.833
Zn 0.875 0.068 0.353
Zn 0.895 0.292 0.557
Zn 0.081 0.698 0.456
Zn 0.087 0.923 0.662
H 0.755 0.092 0.751
H 0.014 0.260 0.143
H 0.353 0.766 0.501
H 0.769 0.861 0.593
H 0.969 0.710 0.869
H 0.201 0.907 0.259
H 0.199 0.127 0.427
H 0.609 0.250 0.492
Au 0.077 0.820 0.061
Au 0.884 0.172 0.952
N 0.432 0.012 0.713
N 0.186 0.462 0.280
N 0.862 0.529 0.735
N 0.525 0.992 0.311
O 0.040 0.506 0.372
O 0.517 0.878 0.670
O 0.180 0.384 0.182
O 0.512 0.117 0.732
O 0.695 0.952 0.280
O 0.763 0.498 0.649
O 0.888 0.871 0.545
O 0.256 0.727 0.567
O 0.067 0.764 0.862
O 0.090 0.872 0.264
O 0.450 0.117 0.371
O 0.029 0.486 0.705
O 0.436 0.899 0.281
O 0.787 0.600 0.842
O 0.321 0.505 0.294
O 0.262 0.045 0.740
O 0.720 0.273 0.438
O 0.079 0.115 0.472
O 0.870 0.121 0.749
O 0.903 0.225 0.151
Cs has 7 O at 2.99–3.52 Å; Zn has 4 or 6 O at 1.92–2.21 Å; H has 1 O at 0.96–0.97 Å; Au has 2 O at 1.99–2.02 Å; N has 3 O at 1.22–1.31 Å.

The lowest states of the two searches for KZn2H4AuN2O10, in the potential:
group  atoms  Å³/atom  meV/atom
P1        40    11.56       0.0
P1        40    11.49       1.0
P1        40    11.88       2.3
P1        40    11.91       2.5
P1        40    11.51       4.7
P1        40    11.78       8.8
P1        20    12.42      11.3
P1        40    12.41      12.2
P1        20    12.50      13.3
P1        40    11.32      14.0
P1        20    10.99      16.7
P1        20    12.87      17.0

The lowest of them:
P1; a 6.378, b 6.902, c 11.016, α 97.4, β 91.3, γ 105.6
K 0.184 0.562 0.782
K 0.722 0.124 0.873
Zn 0.280 0.873 0.258
Zn 0.048 0.990 0.557
Zn 0.785 0.881 0.266
Zn 0.543 0.979 0.538
H 0.122 0.144 0.374
H 0.387 0.234 0.643
H 0.952 0.696 0.098
H 0.335 0.043 0.064
H 0.606 0.152 0.360
H 0.851 0.245 0.591
H 0.515 0.723 0.090
H 0.015 0.076 0.130
Au 0.406 0.394 0.166
Au 0.908 0.381 0.175
N 0.161 0.024 0.862
N 0.287 0.572 0.496
N 0.682 0.577 0.880
N 0.792 0.584 0.488
O 0.308 0.955 0.903
O 0.243 0.627 0.399
O 0.410 0.699 0.580
O 0.173 0.208 0.886
O 0.075 0.999 0.376
O 0.004 0.905 0.798
O 0.339 0.088 0.631
O 0.306 0.087 0.148
O 0.213 0.396 0.517
O 0.489 0.704 0.175
O 0.849 0.565 0.938
O 0.731 0.399 0.486
O 0.712 0.669 0.414
O 0.581 0.701 0.921
O 0.565 0.007 0.364
O 0.619 0.464 0.781
O 0.828 0.114 0.618
O 0.865 0.078 0.144
O 0.936 0.689 0.570
O 0.975 0.692 0.186
K has 7 or 9 O at 2.63–3.14 Å; Zn has 4 to 6 O at 1.92–2.30 Å; H has 1 O at 0.96–0.98 Å; Au has 2 O at 2.02–2.06 Å; N has 3 O at 1.23–1.28 Å.
